# More states and competing phases in DFT: Ba12Zr2Ti2Si3Ge3Pb2O36

DFT here is VASP in r²SCAN+rVV10.

BaGe2O5, as DFT relaxed it:
Cmce; a 5.538, b 9.857, c 14.252, α 90.0, β 90.0, γ 90.0
Ba 8f 0.000 0.336 0.080
Ge 8f 0.000 0.003 0.140
Ge 8f 0.500 0.171 0.182
O 16g 0.243 0.410 0.907
O 8e 0.750 0.246 0.250
O 8f 0.000 0.003 0.262
O 8f 0.000 0.331 0.400
Ba has 12 O at 2.78–3.05 Å; Ge has 4 or 6 O at 1.73–2.02 Å.

The relaxation of BaGe2O5 on the coarser k-mesh, printed by the script:
step   energy/eV  volume/Å³  force/(eV/Å)  pressure/GPa  cycles
   1    -405.939    394.661        0.1923        -0.636      13
   2  -405.99236    389.514        0.0447         0.017      13
   3  -405.99318    389.034        0.0159         0.006      12

VASP's OSZICAR for BaGe2O5, on the final 5×5×2 k-mesh:
       N       E                     dE             d eps       ncg     rms          rms(c)
DAV:   1    -0.405983039537E+03   -0.40598E+03   -0.78102E+00  9296   0.248E+01    0.341E+00
DAV:   2    -0.405988062690E+03   -0.50232E-02   -0.10776E+00 11640   0.139E+01    0.332E+00
DAV:   3    -0.406019136358E+03   -0.31074E-01   -0.41819E-01 10160   0.395E+00    0.242E+00
DAV:   4    -0.406021873262E+03   -0.27369E-02   -0.39292E-02 11952   0.131E+00    0.170E+00
DAV:   5    -0.406021114027E+03    0.75924E-03   -0.27667E-02 10248   0.141E+00    0.768E-01
DAV:   6    -0.406021138696E+03   -0.24668E-04   -0.47932E-03 10256   0.773E-01    0.358E-01
DAV:   7    -0.406021256018E+03   -0.11732E-03   -0.14398E-03 12136   0.308E-01    0.172E-01
DAV:   8    -0.406021288793E+03   -0.32775E-04   -0.12890E-04  7568   0.960E-02    0.731E-02
DAV:   9    -0.406021314334E+03   -0.25540E-04   -0.55544E-05  7544   0.851E-02    0.176E-02
DAV:  10    -0.406021317005E+03   -0.26719E-05   -0.10689E-05  4400   0.336E-02
   1 F= -.40602132E+03 E0= -.40602132E+03  d E =-.526048E-29

BaGe4O9, as DFT relaxed it:
P321; a 11.613, b 11.613, c 4.749, α 90.0, β 90.0, γ 120.0
Ba 3e 0.668 0.000 0.000
Ge 1a 0.000 0.000 0.000
Ge 2d 0.667 0.333 0.105
Ge 3f 0.179 0.000 0.500
Ge 6g 0.850 0.338 0.594
O 3f 0.484 0.000 0.500
O 6g 0.819 0.412 0.880
O 6g 0.735 0.248 0.330
O 6g 0.848 0.938 0.764
O 6g 0.676 0.786 0.303
Ba has 10 O at 2.71–3.20 Å; Ge has 4 or 6 O at 1.74–1.90 Å.

The relaxation of BaGe4O9 on the coarser k-mesh, printed by the script:
step   energy/eV  volume/Å³  force/(eV/Å)  pressure/GPa  cycles
   1  -488.67768    563.162        0.2462        -0.588       5
   2  -488.74652    552.786        0.0997        -0.424      16
   3  -488.76206    552.472        0.0388         0.332      13
   4  -488.76618    554.243        0.0222         0.155      18
   5  -488.76632    554.749        0.0054        -0.064      15

VASP's OSZICAR for BaGe4O9, on the final 5×3×3 k-mesh:
       N       E                     dE             d eps       ncg     rms          rms(c)
DAV:   1    -0.488762028947E+03   -0.48876E+03   -0.12792E+01  7224   0.413E+01    0.426E+00
DAV:   2    -0.488696642356E+03    0.65387E-01   -0.28830E+00  8920   0.246E+01    0.833E+00
DAV:   3    -0.488771428852E+03   -0.74786E-01   -0.83004E-01  8984   0.514E+00    0.592E+00
DAV:   4    -0.488775648989E+03   -0.42201E-02   -0.40278E-02  8072   0.116E+00    0.506E+00
DAV:   5    -0.488771349239E+03    0.42997E-02   -0.49368E-02  8328   0.322E+00    0.258E+00
DAV:   6    -0.488772891679E+03   -0.15424E-02   -0.16662E-02  7656   0.870E-01    0.148E+00
DAV:   7    -0.488772997272E+03   -0.10559E-03   -0.24033E-03  9040   0.431E-01    0.107E+00
DAV:   8    -0.488773078232E+03   -0.80960E-04   -0.14241E-03  8520   0.213E-01    0.661E-01
DAV:   9    -0.488773050012E+03    0.28220E-04   -0.45283E-05  4464   0.103E-01    0.476E-01
DAV:  10    -0.488772972935E+03    0.77077E-04   -0.76991E-05  4496   0.144E-01    0.136E-01
DAV:  11    -0.488772967091E+03    0.58443E-05   -0.62912E-05  5432   0.434E-02
   1 F= -.48877297E+03 E0= -.48877297E+03  d E =-.185737E-12

ZrGeO4, as DFT relaxed it:
I41/a (origin choice 1); a 4.869, b 4.869, c 10.563, α 90.0, β 90.0, γ 90.0
Zr 4b 0.000 0.000 0.500
Ge 4a 0.500 0.500 0.500
O 16f 0.767 0.327 0.582
Zr has 8 O at 2.14–2.27 Å; Ge has 4 O at 1.77 Å.

The relaxation of ZrGeO4 on the coarser k-mesh, printed by the script:
step   energy/eV  volume/Å³  force/(eV/Å)  pressure/GPa  cycles
   1  -156.11077    125.649        0.1184        -0.433       8
   2  -156.11466    125.228        0.0041        -0.023      15

VASP's OSZICAR for ZrGeO4, on the final 5×5×5 k-mesh:
       N       E                     dE             d eps       ncg     rms          rms(c)
DAV:   1    -0.156141966090E+03   -0.15614E+03   -0.39402E+00  4592   0.185E+01    0.312E+00
DAV:   2    -0.156119961767E+03    0.22004E-01   -0.18177E-01  4864   0.380E+00    0.237E+00
DAV:   3    -0.156115712062E+03    0.42497E-02   -0.77760E-02  4256   0.160E+00    0.534E-01
DAV:   4    -0.156114820550E+03    0.89151E-03   -0.49513E-03  4840   0.773E-01    0.223E-01
DAV:   5    -0.156114813590E+03    0.69607E-05   -0.55459E-04  5248   0.189E-01    0.600E-02
DAV:   6    -0.156114761318E+03    0.52272E-04   -0.27797E-04  4560   0.877E-02    0.372E-02
DAV:   7    -0.156114760290E+03    0.10284E-05   -0.17647E-05  3016   0.490E-02
   1 F= -.15611476E+03 E0= -.15611476E+03  d E =-.162409E-45

BaPbO3, as DFT relaxed it:
I4/mcm; a 5.997, b 5.997, c 8.691, α 90.0, β 90.0, γ 90.0
Ba 4b 0.000 0.500 0.250
Pb 4c 0.500 0.500 0.500
O 8h 0.799 0.701 0.500
O 4a 0.500 0.500 0.250
Ba has 8 O at 2.76–3.00 Å; Pb has 6 O at 2.16–2.17 Å.

The relaxation of BaPbO3 on the coarser k-mesh, printed by the script:
step   energy/eV  volume/Å³  force/(eV/Å)  pressure/GPa  cycles
   1  -220.21903    157.955        0.0109        -1.254       8
   2   -220.2259    156.268        0.0009         0.072      10

VASP's OSZICAR for BaPbO3, on the final 5×5×5 k-mesh:
       N       E                     dE             d eps       ncg     rms          rms(c)
DAV:   1    -0.220281018192E+03   -0.22028E+03   -0.36656E+00  3336   0.253E+01    0.209E+00
DAV:   2    -0.220225410828E+03    0.55607E-01   -0.28021E-01  4016   0.929E+00    0.748E-01
DAV:   3    -0.220227275676E+03   -0.18648E-02   -0.33330E-02  3536   0.176E+00    0.371E-01
DAV:   4    -0.220227375898E+03   -0.10022E-03   -0.49852E-03  4008   0.722E-01    0.140E-01
DAV:   5    -0.220227346392E+03    0.29506E-04   -0.66670E-04  3800   0.408E-01    0.461E-02
DAV:   6    -0.220227352261E+03   -0.58697E-05   -0.10694E-04  3864   0.113E-01    0.158E-02
DAV:   7    -0.220227350553E+03    0.17086E-05   -0.42609E-06  2072   0.351E-02
   1 F= -.22022735E+03 E0= -.22022735E+03  d E =-.251974E-05

BaZrSi2O7, as DFT relaxed it:
P21/c; a 7.915, b 8.245, c 10.127, α 90.0, β 111.9, γ 90.0
Ba 4e 0.780 0.525 0.801
Zr 4e 0.757 0.987 0.745
Si 4e 0.176 0.711 0.460
Si 4e 0.556 0.744 0.455
O 4e 0.144 0.901 0.409
O 4e 0.188 0.696 0.623
O 4e 0.020 0.600 0.348
O 4e 0.655 0.635 0.373
O 4e 0.368 0.851 0.947
O 4e 0.690 0.723 0.117
O 4e 0.494 0.587 0.869
Ba has 8 O at 2.65–3.15 Å; Zr has 6 O at 2.03–2.19 Å; Si has 4 O at 1.61–1.66 Å.

The relaxation of BaZrSi2O7 on the coarser k-mesh, printed by the script:
step   energy/eV  volume/Å³  force/(eV/Å)  pressure/GPa  cycles
   1  -586.68524    621.193        0.1347        -1.111      10
   2  -586.74617    613.017        0.0624        -0.086      11
   3  -586.75042    612.742        0.0168         0.097      13
   4  -586.75105    613.096        0.0063        -0.012      14

VASP's OSZICAR for BaZrSi2O7, on the final 3×3×3 k-mesh:
       N       E                     dE             d eps       ncg     rms          rms(c)
DAV:   1    -0.586948542658E+03   -0.58695E+03   -0.12109E+01  5384   0.152E+01    0.601E+00
DAV:   2    -0.586788520858E+03    0.16002E+00   -0.72080E-01  6344   0.529E+00    0.445E+00
DAV:   3    -0.586770551632E+03    0.17969E-01   -0.42198E-01  5912   0.219E+00    0.111E+00
DAV:   4    -0.586756569596E+03    0.13982E-01   -0.13462E-01  6184   0.173E+00    0.753E-01
DAV:   5    -0.586753961687E+03    0.26079E-02   -0.10420E-02  5968   0.515E-01    0.115E-01
DAV:   6    -0.586753902380E+03    0.59307E-04   -0.24555E-03  6320   0.218E-01    0.741E-02
DAV:   7    -0.586753832118E+03    0.70262E-04   -0.24106E-04  5688   0.672E-02    0.266E-02
DAV:   8    -0.586753837335E+03   -0.52172E-05   -0.14815E-05  3400   0.331E-02
   1 F= -.58675384E+03 E0= -.58675384E+03  d E =-.923859E-12

Ba2Si3O8, as DFT relaxed it:
P21/c; a 12.431, b 4.665, c 13.923, α 90.0, β 93.3, γ 90.0
Ba 4e 0.144 0.254 0.968
Ba 4e 0.418 0.771 0.889
Si 4e 0.026 0.324 0.688
Si 4e 0.276 0.322 0.723
Si 4e 0.350 0.816 0.610
O 4e 0.003 0.662 0.713
O 4e 0.963 0.240 0.590
O 4e 0.154 0.287 0.673
O 4e 0.288 0.238 0.833
O 4e 0.315 0.654 0.710
O 4e 0.472 0.750 0.084
O 4e 0.265 0.731 0.021
O 4e 0.353 0.346 0.149
Ba has 8 O at 2.64–3.05 Å; Si has 4 O at 1.58–1.67 Å.

The relaxation of Ba2Si3O8 on the coarser k-mesh, printed by the script:
step   energy/eV  volume/Å³  force/(eV/Å)  pressure/GPa  cycles
   1  -675.84389    824.742        0.1211        -1.161      11
   2  -675.92556    808.353         0.111        -0.136      12
   3  -675.92672    804.865        0.0506         0.264      12
   4  -675.93222    806.129        0.0172        -0.039      13

VASP's OSZICAR for Ba2Si3O8, on the final 5×2×2 k-mesh:
       N       E                     dE             d eps       ncg     rms          rms(c)
DAV:   1    -0.676036938360E+03   -0.67604E+03   -0.11767E+01  7200   0.145E+01    0.686E+00
DAV:   2    -0.675977123494E+03    0.59815E-01   -0.70441E-01  8985   0.494E+00    0.551E+00
DAV:   3    -0.675999475715E+03   -0.22352E-01   -0.71750E-01  8400   0.278E+00    0.210E+00
DAV:   4    -0.675938613551E+03    0.60862E-01   -0.32362E-01  8265   0.227E+00    0.655E-01
DAV:   5    -0.675940127646E+03   -0.15141E-02   -0.22670E-02  8250   0.529E-01    0.138E-01
DAV:   6    -0.675940234071E+03   -0.10642E-03   -0.12682E-03  9780   0.156E-01    0.997E-02
DAV:   7    -0.675940199743E+03    0.34328E-04   -0.74780E-04  7950   0.113E-01    0.380E-02
DAV:   8    -0.675940201578E+03   -0.18349E-05   -0.18603E-04  8115   0.694E-02    0.177E-02
DAV:   9    -0.675940194243E+03    0.73340E-05   -0.17997E-05  4860   0.230E-02
   1 F= -.67594019E+03 E0= -.67594019E+03  d E =-.132628E-12

Ba4Ti3O10, as DFT relaxed it:
Fmm2; a 5.675, b 29.100, c 5.692, α 90.0, β 90.0, γ 90.0
Ba 8c 0.500 0.432 0.994
Ba 8c 0.500 0.298 0.995
Ti 4a 0.500 0.000 0.980
Ti 8c 0.500 0.137 0.982
O 8c 0.000 0.296 0.007
O 8c 0.500 0.068 0.008
O 8d 0.745 0.000 0.761
O 16e 0.246 0.137 0.259
Ba has 9 or 12 O at 2.73–2.92 Å; Ti has 6 O at 1.87–2.16 Å.

The relaxation of Ba4Ti3O10 on the coarser k-mesh, printed by the script:
step   energy/eV  volume/Å³  force/(eV/Å)  pressure/GPa  cycles
   1  -270.21115    237.872        0.1536        -1.231       9
   2  -270.22902    234.902        0.0316         0.089      11
   3  -270.22917     234.98        0.0093         0.028      14

VASP's OSZICAR for Ba4Ti3O10, on the final 6×6×2 k-mesh:
       N       E                     dE             d eps       ncg     rms          rms(c)
DAV:   1    -0.270499683203E+03   -0.27050E+03   -0.47163E+00  7592   0.211E+01    0.334E+00
DAV:   2    -0.270267598317E+03    0.23208E+00   -0.10373E+00  7672   0.149E+01    0.167E+00
DAV:   3    -0.270242050926E+03    0.25547E-01   -0.14419E-01  7464   0.573E+00    0.753E-01
DAV:   4    -0.270241903934E+03    0.14699E-03   -0.29241E-02  7960   0.145E+00    0.209E-01
DAV:   5    -0.270241557240E+03    0.34669E-03   -0.40589E-03  7936   0.582E-01    0.754E-02
DAV:   6    -0.270241622682E+03   -0.65442E-04   -0.41689E-04  8280   0.165E-01    0.466E-02
DAV:   7    -0.270241640539E+03   -0.17857E-04   -0.55146E-05  6872   0.630E-02    0.164E-02
DAV:   8    -0.270241645816E+03   -0.52774E-05   -0.64330E-06  4128   0.376E-02    0.704E-03
DAV:   9    -0.270241647343E+03   -0.15264E-05   -0.34423E-06  4032   0.352E-02
   1 F= -.27024165E+03 E0= -.27024165E+03  d E =-.636134E-11

Ba4Ti5PbO15, as DFT relaxed it:
P4/mmm; a 3.977, b 3.977, c 19.824, α 90.0, β 90.0, γ 90.0
Ba 2g 0.000 0.000 0.198
Ba 2g 0.000 0.000 0.399
Ti 2h 0.500 0.500 0.098
Ti 2h 0.500 0.500 0.299
Ti 1d 0.500 0.500 0.500
Pb 1a 0.000 0.000 0.000
O 4i 0.000 0.500 0.098
O 4i 0.000 0.500 0.299
O 2e 0.000 0.500 0.500
O 1c 0.500 0.500 0.000
O 2h 0.500 0.500 0.199
O 2h 0.500 0.500 0.399
Ba has 12 O at 2.81–2.82 Å; Ti has 6 O at 1.94–2.00 Å; Pb has 12 O at 2.77–2.81 Å.

The relaxation of Ba4Ti5PbO15 on the coarser k-mesh, printed by the script:
step   energy/eV  volume/Å³  force/(eV/Å)  pressure/GPa  cycles
   1  -408.39652    315.334        0.1402        -1.049       9
   2  -408.40321    313.519        0.0151         0.006      12

VASP's OSZICAR for Ba4Ti5PbO15, on the final 6×6×2 k-mesh:
       N       E                     dE             d eps       ncg     rms          rms(c)
DAV:   1    -0.409469757635E+03   -0.40947E+03   -0.74238E+00  9016   0.228E+01    0.558E+00
DAV:   2    -0.408781749713E+03    0.68801E+00   -0.27121E+00  9600   0.200E+01    0.260E+00
DAV:   3    -0.408703235923E+03    0.78514E-01   -0.37637E-01  9328   0.812E+00    0.882E-01
DAV:   4    -0.408702127794E+03    0.11081E-02   -0.41559E-02 10072   0.181E+00    0.157E-01
DAV:   5    -0.408702731971E+03   -0.60418E-03   -0.67657E-03  9616   0.607E-01    0.105E-01
DAV:   6    -0.408702751513E+03   -0.19543E-04   -0.68090E-04 10144   0.212E-01    0.700E-02
DAV:   7    -0.408702770590E+03   -0.19077E-04   -0.12062E-04  9328   0.959E-02    0.322E-02
DAV:   8    -0.408702774320E+03   -0.37301E-05   -0.31452E-05  7032   0.588E-02
   1 F= -.40870277E+03 E0= -.40870277E+03  d E =-.764012E-19

BaSi2PbO6, as DFT relaxed it:
Cmcm; a 5.500, b 15.365, c 7.302, α 90.0, β 90.0, γ 90.0
Ba 4c 0.000 0.782 0.250
Si 8f 0.000 0.605 0.529
Pb 4c 0.500 0.573 0.250
O 4c 0.000 0.625 0.750
O 16h 0.756 0.648 0.449
O 4b 0.500 0.000 0.500
Ba has 10 O at 2.83–3.10 Å; Si has 4 O at 1.61–1.64 Å; Pb has 4 O at 2.33 Å.

The relaxation of BaSi2PbO6 on the coarser k-mesh, printed by the script:
step   energy/eV  volume/Å³  force/(eV/Å)  pressure/GPa  cycles
   1  -326.92723    314.391         0.074        -1.117       9
   2  -326.94919    308.144         0.076         0.204      12
   3  -326.95196    308.553        0.0044         0.026      12

VASP's OSZICAR for BaSi2PbO6, on the final 5×3×3 k-mesh:
       N       E                     dE             d eps       ncg     rms          rms(c)
DAV:   1    -0.326985564556E+03   -0.32699E+03   -0.41322E+00  4264   0.154E+01    0.398E+00
DAV:   2    -0.326962453863E+03    0.23111E-01   -0.29391E-01  5320   0.443E+00    0.316E+00
DAV:   3    -0.326965649606E+03   -0.31957E-02   -0.18660E-01  5456   0.238E+00    0.795E-01
DAV:   4    -0.326954155180E+03    0.11494E-01   -0.91983E-02  5416   0.210E+00    0.620E-01
DAV:   5    -0.326953265396E+03    0.88978E-03   -0.68055E-03  4912   0.599E-01    0.677E-02
DAV:   6    -0.326953285539E+03   -0.20143E-04   -0.62640E-04  5528   0.169E-01    0.375E-02
DAV:   7    -0.326953305544E+03   -0.20006E-04   -0.76494E-05  4848   0.646E-02    0.125E-02
DAV:   8    -0.326953302782E+03    0.27628E-05   -0.95552E-06  3080   0.403E-02
   1 F= -.32695330E+03 E0= -.32695330E+03  d E =-.527564E-93

Pb2O3, as DFT relaxed it:
P21/c; a 7.560, b 5.654, c 7.826, α 90.0, β 113.1, γ 90.0
Pb 4e 0.089 0.754 0.117
Pb 4e 0.611 0.740 0.144
O 4e 0.370 0.627 0.267
O 4e 0.809 0.909 0.950
O 4e 0.933 0.433 0.140
Pb has 4 or 6 O at 2.11–2.69 Å.

The relaxation of Pb2O3 on the coarser k-mesh, printed by the script:
step   energy/eV  volume/Å³  force/(eV/Å)  pressure/GPa  cycles
   1  -536.54022    313.271        0.0609        -1.263       9
   2  -536.56495    307.047        0.0654         0.287      11
   3  -536.56961    307.702        0.0067         0.031      11

VASP's OSZICAR for Pb2O3, on the final 4×4×3 k-mesh:
       N       E                     dE             d eps       ncg     rms          rms(c)
DAV:   1    -0.536642586815E+03   -0.53664E+03   -0.25674E+00  7664   0.187E+01    0.202E+00
DAV:   2    -0.536561441364E+03    0.81145E-01   -0.52324E-01  9336   0.862E+00    0.852E-01
DAV:   3    -0.536566807257E+03   -0.53659E-02   -0.76911E-02  9128   0.243E+00    0.531E-01
DAV:   4    -0.536568199337E+03   -0.13921E-02   -0.83656E-03  9080   0.842E-01    0.237E-01
DAV:   5    -0.536568669433E+03   -0.47010E-03   -0.14381E-03  8856   0.355E-01    0.444E-02
DAV:   6    -0.536568704615E+03   -0.35182E-04   -0.30067E-04  8104   0.170E-01    0.197E-02
DAV:   7    -0.536568711027E+03   -0.64122E-05   -0.66194E-05  7392   0.601E-02    0.117E-02
DAV:   8    -0.536568709495E+03    0.15327E-05   -0.92376E-06  3880   0.402E-02
   1 F= -.53656871E+03 E0= -.53656871E+03  d E =-.458689E-26
